# A search for the first reaction for S2: Sr3V5F26

Its self-consistent runs, the preliminary ones and those for corrections included. Energies and band edges depend on the cutoff and k-points, and different programs and functionals share no zero
| Program | Functional | Cutoff (eV) | Cell | Å³/atom | k-points | Energy (eV) | Pressure (GPa) | Largest force (eV/Å) |
| --- | --- | --- | --- | --- | --- | --- | --- | --- |
| VASP | r2scan+rvv10 (spin) | 500 | V2F8 | 12.833 | 16 | −85.36349 |  | 0.4376 |
| VASP | r2scan+rvv10 (spin) | 600 | V2F8 | 11.940 | 10 | −85.44830 | 0.028 | 0.0085 |
| VASP | r2scan+rvv10 | 500 | V2F8 | 11.940 | 16 | −84.23731 |  | 0.2107 |
| VASP | r2scan+rvv10 (spin) | 500 | V2F8 | 11.940 | 16 | −85.43531 |  | 0.0118 |
| VASP | r2scan+rvv10 (spin) | 500 | V2F8 | 11.940 | 16 | −85.44695 |  | 0.0306 |
| VASP | r2scan+rvv10 (spin) | 500 | V4F16 | 11.940 | 8 | −170.87927 |  | 0.0228 |
| VASP | r2scan+rvv10 (spin) | 500 | V2F8 | 11.940 | 16 | −85.42981 |  | 0.0278 |
| VASP | r2scan+rvv10 (spin) | 500 | V4F16 | 11.940 | 8 | −170.90256 |  | 0.0377 |
| VASP | r2scan+rvv10 (spin) | 500 | V4F16 | 11.940 | 10 | −170.87144 |  | 0.0353 |
| VASP | r2scan+rvv10 (spin) | 500 | V2F8 | 11.940 | 16 | −85.43473 |  | 0.0121 |
| VASP | r2scan+rvv10 (spin) | 600 | V4F16 | 11.940 | 30 | −170.92324 | −0.016 | 0.0388 |
| VASP | r2scan+rvv10 (spin) | 500 | Sr1V1F6 | 12.629 | 12 | −81.25914 |  | 0.1935 |
| VASP | r2scan+rvv10 (spin) | 600 | Sr1V1F6 | 12.429 | 12 | −81.28409 | −0.035 | 0.0107 |
| VASP | r2scan+rvv10 (spin) | 600 | Sr1V1F6 | 12.429 | 60 | −81.28407 | 0.029 | 0.0108 |
| VASP | r2scan+rvv10 | 500 | Sr1V1F6 | 12.429 | 17 | −80.59653 |  | 0.1097 |
| VASP | r2scan+rvv10 (spin) | 500 | Sr1V1F6 | 12.429 | 17 | −81.26892 |  | 0.0099 |
| VASP | r2scan+rvv10 (spin) | 500 | Sr2V2F12 | 12.429 | 10 | −162.53605 |  | 0.0127 |
| VASP | r2scan+rvv10 (spin) | 500 | Sr2V2F12 | 12.429 | 24 | −162.54084 |  | 0.0145 |
| VASP | r2scan+rvv10 (spin) | 500 | Sr1V1F6 | 12.429 | 23 | −81.26947 |  | 0.0100 |
| VASP | r2scan+rvv10 (spin) | 600 | Sr1V1F6 | 12.429 | 38 | −81.28400 | 0.035 | 0.0108 |
| VASP | r2scan+rvv10 (spin) | 500 | Li1F3 | 11.121 | 16 | −18.66044 |  | 0.1410 |
| VASP | r2scan+rvv10 | 600 | Li1F3 | 10.552 | 10 | −18.66718 | −0.050 | 0.0017 |
| VASP | r2scan+rvv10 | 600 | Li1F3 | 10.552 | 58 | −18.66736 | −0.122 | 0.0028 |
| VASP | r2scan+rvv10 (spin) | 500 | Li4F3 | 9.620 | 14 | −43.44792 |  | 0.6226 |
| VASP | r2scan+rvv10 | 600 | Li4F3 | 9.490 | 20 | −43.52437 | −0.055 | 0.0113 |
| VASP | r2scan+rvv10 | 600 | Li4F3 | 9.490 | 88 | −43.51626 | −0.280 | 0.0110 |
| VASP | r2scan+rvv10 (spin) | 500 | Li1F1 | 8.176 | 20 | −13.27824 |  | 0.0000 |
| VASP | r2scan+rvv10 | 600 | Li1F1 | 7.865 | 16 | −13.28396 | 0.098 | 0.0000 |
| VASP | r2scan+rvv10 | 600 | Li1F1 | 7.865 | 56 | −13.28395 | −0.220 | 0.0000 |
| VASP | r2scan+rvv10 (spin) | 500 | Li2F2 | 9.887 | 21 | −26.37301 |  | 0.0096 |
| VASP | r2scan+rvv10 | 600 | Li2F2 | 9.807 | 15 | −26.37538 | 0.015 | 0.0049 |
| VASP | r2scan+rvv10 | 600 | Li2F2 | 9.807 | 56 | −26.37534 | −0.107 | 0.0024 |
| VASP | r2scan+rvv10 (spin) | 500 | Li1F1 | 8.054 | 20 | −12.66042 |  | 0.0000 |
| VASP | r2scan+rvv10 | 600 | Li1F1 | 7.894 | 19 | −12.66759 | 0.078 | 0.0000 |
| VASP | r2scan+rvv10 | 600 | Li1F1 | 7.894 | 60 | −12.66755 | 0.007 | 0.0000 |
| VASP | r2scan+rvv10 (spin) | 500 | Li2V1F6 | 9.759 | 14 | −69.76553 |  | 0.3040 |
| VASP | r2scan+rvv10 (spin) | 600 | Li2V1F6 | 9.668 | 14 | −69.69979 | −0.038 | 0.0042 |
| VASP | r2scan+rvv10 (spin) | 600 | Li2V1F6 | 9.665 | 18 | −69.69955 | 0.012 | 0.0024 |
| VASP | r2scan+rvv10 | 500 | Li2V1F6 | 9.665 | 24 | −69.19486 |  | 0.0559 |
| VASP | r2scan+rvv10 (spin) | 500 | Li2V1F6 | 9.665 | 24 | −69.77542 |  | 0.1924 |
| VASP | r2scan+rvv10 (spin) | 500 | Li4V2F12 | 9.665 | 34 | −139.69819 |  | 0.3253 |
| VASP | r2scan+rvv10 (spin) | 500 | Li2V1F6 | 9.665 | 33 | −69.68731 |  | 0.0092 |
| VASP | r2scan+rvv10 (spin) | 500 | Li4V2F12 | 9.665 | 12 | −139.50723 |  | 0.2057 |
| VASP | r2scan+rvv10 (spin) | 500 | Li4V2F12 | 9.665 | 40 | −139.70603 |  | 0.3214 |
| VASP | r2scan+rvv10 (spin) | 500 | Li2V1F6 | 9.664 | 39 | −69.85965 |  | 0.2166 |
| VASP | r2scan+rvv10 (spin) | 500 | Li2V1F6 | 9.665 | 19 | −69.68743 |  | 0.0085 |
| VASP | r2scan+rvv10 (spin) | 500 | Li2V1F6 | 9.664 | 39 | −69.86974 |  | 0.1364 |
| VASP | r2scan+rvv10 (spin) | 500 | Li4V2F12 | 9.664 | 34 | −139.71133 |  | 0.2143 |
| VASP | r2scan+rvv10 (spin) | 500 | Li4V2F12 | 9.664 | 34 | −139.73684 |  | 0.1345 |
| VASP | r2scan+rvv10 (spin) | 600 | Li4V2F12 | 9.699 | 15 | −139.77791 | 0.055 | 0.0143 |
